# More states and competing phases in DFT: Zn3Ga8Co

DFT here is VASP in r²SCAN+rVV10.

Zn13Co, as DFT relaxed it:
C2/m; a 10.540, b 7.392, c 4.987, α 90.0, β 100.3, γ 90.0
Zn 2a 0.000 0.000 0.000
Zn 4i 0.113 0.500 0.933
Zn 4i 0.721 0.500 0.366
Zn 8j 0.077 0.705 0.319
Zn 8j 0.177 0.821 0.799
Co 2c 0.000 0.000 0.500
Zn has 10 to 12 neighbours at 2.49–2.85 Å; Co has 12 neighbours at 2.49–2.55 Å.

The relaxation of Zn13Co on the coarser k-mesh, printed by the script:
step   energy/eV  volume/Å³  force/(eV/Å)  pressure/GPa  cycles
   1  -124.93036    194.161        0.0637        -1.573      28
   2  -124.96011    191.072        0.0141        -0.084      23
   3  -124.96163    190.738        0.0076         0.367      15
   4  -124.96153    191.131        0.0035         0.057      14

VASP's OSZICAR for Zn13Co, on the final 7×6×6 k-mesh:
       N       E                     dE             d eps       ncg     rms          rms(c)
DAV:   1     0.294140971682E+04    0.29414E+04   -0.65962E+04 34844   0.580E+03
DAV:   2     0.895199995228E+03   -0.20462E+04   -0.19319E+04 33596   0.131E+03
DAV:   3     0.385358088232E+02   -0.85666E+03   -0.83234E+03 47982   0.668E+02
DAV:   4    -0.141443471897E+03   -0.17998E+03   -0.17070E+03 54168   0.421E+02
DAV:   5    -0.156387554430E+03   -0.14944E+02   -0.14565E+02 41912   0.158E+02
DAV:   6    -0.158972731658E+03   -0.25852E+01   -0.25690E+01 64320   0.466E+01    0.327E+01
DAV:   7    -0.137490933192E+03    0.21482E+02   -0.10604E+02 50360   0.216E+02    0.313E+01
DAV:   8    -0.126260033559E+03    0.11231E+02   -0.14702E+01 42480   0.259E+02    0.163E+01
DAV:   9    -0.129030082444E+03   -0.27700E+01   -0.31781E+01 63176   0.143E+02    0.294E+01
DAV:  10    -0.124986654944E+03    0.40434E+01   -0.81999E+00 63216   0.352E+01    0.662E+00
DAV:  11    -0.125420454851E+03   -0.43380E+00   -0.46712E+00 61840   0.368E+01    0.680E+00
DAV:  12    -0.125128580854E+03    0.29187E+00   -0.41489E-01 63664   0.127E+01    0.364E+00
DAV:  13    -0.125053587297E+03    0.74994E-01   -0.25499E-01 64368   0.854E+00    0.926E-01
DAV:  14    -0.125066920910E+03   -0.13334E-01   -0.37246E-02 53016   0.256E+00    0.121E+00
DAV:  15    -0.125058293568E+03    0.86273E-02   -0.85955E-03 61936   0.194E+00    0.722E-01
DAV:  16    -0.125053864004E+03    0.44296E-02   -0.11881E-02 64328   0.166E+00    0.191E-01
DAV:  17    -0.125054098147E+03   -0.23414E-03   -0.11154E-03 63408   0.641E-01    0.114E-01
DAV:  18    -0.125053877234E+03    0.22091E-03   -0.92402E-04 54952   0.343E-01    0.133E-01
DAV:  19    -0.125053950614E+03   -0.73380E-04   -0.40123E-04 53152   0.385E-01    0.188E-01
DAV:  20    -0.125053872550E+03    0.78064E-04   -0.47908E-04 52128   0.343E-01    0.823E-02
DAV:  21    -0.125053940441E+03   -0.67892E-04   -0.13696E-04 28328   0.189E-01    0.251E-02
DAV:  22    -0.125053982418E+03   -0.41977E-04   -0.34733E-05 32340   0.101E-01    0.129E-02
DAV:  23    -0.125054005554E+03   -0.23136E-04   -0.16631E-05 26608   0.587E-02    0.831E-03
DAV:  24    -0.125054017429E+03   -0.11875E-04   -0.75923E-06 24368   0.538E-02    0.532E-03
DAV:  25    -0.125054027107E+03   -0.96775E-05   -0.59252E-06 23480   0.291E-02    0.495E-03
DAV:  26    -0.125054026430E+03    0.67666E-06   -0.27587E-06 19968   0.442E-02
   1 F= -.12505403E+03 E0= -.12504922E+03  d E =-.961266E-02  mag=     0.0001

ZnGa2Co, as DFT relaxed it:
P42/mnm; a 6.250, b 6.250, c 6.127, α 90.0, β 90.0, γ 90.0
Zn 4c 0.000 0.500 0.000
Ga 8j 0.161 0.161 0.264
Co 4f 0.351 0.351 0.000
Zn has 6 neighbours at 2.38–2.76 Å; Ga has 3 neighbours at 2.33–2.42 Å; Co has 9 neighbours at 2.33–2.63 Å.

The relaxation of ZnGa2Co on the coarser k-mesh, printed by the script:
step   energy/eV  volume/Å³  force/(eV/Å)  pressure/GPa  cycles
   1   -180.2227    240.042        0.1492        -0.705      59
   2  -180.23923    239.267        0.0353        -0.101      23
   3  -180.24197    239.009        0.0062         0.342      20
   4  -180.24108    239.452        0.0099        -0.105      23
   5  -180.24092    239.349        0.0041        -0.057      25

VASP's OSZICAR for ZnGa2Co, on the final 6×6×6 k-mesh:
DAV:  10    -0.180233832814E+03   -0.43635E-02   -0.43125E-02 21056   0.141E+00    0.389E+00
DAV:  11    -0.180236795654E+03   -0.29628E-02   -0.29567E-02 20120   0.134E+00    0.458E+00
DAV:  12    -0.180238817524E+03   -0.20219E-02   -0.20679E-02 19736   0.942E-01    0.504E+00
DAV:  13    -0.180241096740E+03   -0.22792E-02   -0.17507E-02 18308   0.989E-01    0.513E+00
DAV:  14    -0.180242853551E+03   -0.17568E-02   -0.13424E-02 19168   0.746E-01    0.501E+00
DAV:  15    -0.180244711198E+03   -0.18576E-02   -0.12597E-02 19184   0.748E-01    0.487E+00
DAV:  16    -0.180245834164E+03   -0.11230E-02   -0.94460E-03 18800   0.660E-01    0.493E+00
DAV:  17    -0.180246508485E+03   -0.67432E-03   -0.66474E-03 18008   0.550E-01    0.533E+00
DAV:  18    -0.180247032693E+03   -0.52421E-03   -0.48096E-03 17600   0.454E-01    0.553E+00
DAV:  19    -0.180247491863E+03   -0.45917E-03   -0.36059E-03 16152   0.401E-01    0.575E+00
DAV:  20    -0.180247815710E+03   -0.32385E-03   -0.26387E-03 15000   0.336E-01    0.587E+00
DAV:  21    -0.180248131960E+03   -0.31625E-03   -0.20192E-03 14448   0.303E-01    0.603E+00
DAV:  22    -0.180248477598E+03   -0.34564E-03   -0.16164E-03 18496   0.275E-01    0.608E+00
DAV:  23    -0.180248651939E+03   -0.17434E-03   -0.11737E-03 14704   0.251E-01    0.621E+00
DAV:  24    -0.180248703089E+03   -0.51150E-04   -0.83248E-04 13936   0.194E-01    0.635E+00
DAV:  25    -0.180248556424E+03    0.14666E-03   -0.48874E-04 13432   0.191E-01    0.659E+00
DAV:  26    -0.180248454020E+03    0.10240E-03   -0.30288E-04 13376   0.135E-01    0.674E+00
DAV:  27    -0.180248734674E+03   -0.28065E-03   -0.32322E-04 13272   0.118E-01    0.669E+00
DAV:  28    -0.180250306120E+03   -0.15714E-02   -0.17382E-03 14296   0.160E-01    0.582E+00
DAV:  29    -0.180250599686E+03   -0.29357E-03   -0.10925E-03 14284   0.317E-01    0.563E+00
DAV:  30    -0.180250887729E+03   -0.28804E-03   -0.11254E-03 13944   0.166E-01    0.554E+00
DAV:  31    -0.180251114172E+03   -0.22644E-03   -0.99239E-04 19296   0.298E-01    0.515E+00
DAV:  32    -0.180251174109E+03   -0.59937E-04   -0.65009E-04 14160   0.155E-01    0.532E+00
DAV:  33    -0.180251219664E+03   -0.45555E-04   -0.45242E-04 13552   0.180E-01    0.540E+00
DAV:  34    -0.180251272028E+03   -0.52364E-04   -0.34965E-04 13344   0.106E-01    0.546E+00
DAV:  35    -0.180251354399E+03   -0.82371E-04   -0.29969E-04 13344   0.136E-01    0.540E+00
DAV:  36    -0.180251428730E+03   -0.74330E-04   -0.24641E-04 16504   0.135E-01    0.552E+00
DAV:  37    -0.180251442903E+03   -0.14174E-04   -0.15031E-04 13176   0.115E-01    0.557E+00
DAV:  38    -0.180251449862E+03   -0.69593E-05   -0.99542E-05 12960   0.730E-02    0.564E+00
DAV:  39    -0.180251555598E+03   -0.10574E-03   -0.19501E-04 12840   0.763E-02    0.541E+00
DAV:  40    -0.180251598697E+03   -0.43100E-04   -0.20384E-04 15752   0.141E-01    0.529E+00
DAV:  41    -0.180251642760E+03   -0.44063E-04   -0.15726E-04 18036   0.138E-01    0.549E+00
DAV:  42    -0.180251653061E+03   -0.10301E-04   -0.77197E-05 13200   0.752E-02    0.556E+00
DAV:  43    -0.180251662222E+03   -0.91606E-05   -0.51401E-05 12560   0.850E-02    0.561E+00
DAV:  44    -0.180251652978E+03    0.92437E-05   -0.26062E-05 11768   0.593E-02    0.571E+00
DAV:  45    -0.180251660751E+03   -0.77734E-05   -0.18409E-05 10508   0.428E-02    0.569E+00
DAV:  46    -0.180251654113E+03    0.66386E-05   -0.18106E-05 10536   0.612E-02    0.567E+00
DAV:  47    -0.180251695678E+03   -0.41565E-04   -0.82157E-05 17032   0.134E-01    0.573E+00
DAV:  48    -0.180251714728E+03   -0.19050E-04   -0.58819E-05 13256   0.750E-02    0.558E+00
DAV:  49    -0.180251725664E+03   -0.10936E-04   -0.45234E-05 12776   0.776E-02    0.548E+00
DAV:  50    -0.180251727782E+03   -0.21183E-05   -0.51685E-05 14056   0.956E-02    0.541E+00
DAV:  51    -0.180251715936E+03    0.11846E-04   -0.44956E-05 12056   0.751E-02    0.529E+00
DAV:  52    -0.180251220547E+03    0.49539E-03   -0.21919E-04 17304   0.808E-02    0.433E+00
DAV:  53    -0.180251159099E+03    0.61448E-04   -0.13861E-04 14004   0.134E-01    0.427E+00
DAV:  54    -0.180250246942E+03    0.91216E-03   -0.15979E-04 16176   0.733E-02    0.332E+00
DAV:  55    -0.180249623748E+03    0.62319E-03   -0.11583E-04 16060   0.116E-01    0.278E+00
DAV:  56    -0.180249058297E+03    0.56545E-03   -0.57924E-05 14536   0.658E-02    0.231E+00
DAV:  57    -0.180248514015E+03    0.54428E-03   -0.11509E-04 16924   0.138E-01    0.189E+00
DAV:  58    -0.180247977216E+03    0.53680E-03   -0.42517E-05 13560   0.767E-02    0.140E+00
DAV:  59    -0.180247637690E+03    0.33953E-03   -0.47990E-05 14132   0.626E-02    0.105E+00
DAV:  60    -0.180247387179E+03    0.25051E-03   -0.39980E-05 10944   0.571E-02    0.770E-01
DAV:  61    -0.180247150537E+03    0.23664E-03   -0.43677E-05 11180   0.521E-02    0.494E-01
DAV:  62    -0.180246908992E+03    0.24154E-03   -0.81770E-05 12072   0.618E-02    0.173E-01
DAV:  63    -0.180246868431E+03    0.40561E-04   -0.48616E-05 11584   0.613E-02    0.911E-02
DAV:  64    -0.180246821371E+03    0.47060E-04   -0.36754E-05 10688   0.527E-02    0.420E-03
DAV:  65    -0.180246826631E+03   -0.52601E-05   -0.22152E-05 10440   0.507E-02    0.137E-02
DAV:  66    -0.180246831912E+03   -0.52814E-05   -0.93748E-06  8544   0.396E-02    0.185E-02
DAV:  67    -0.180246837239E+03   -0.53269E-05   -0.67868E-06  8456   0.372E-02    0.183E-02
DAV:  68    -0.180246839439E+03   -0.21999E-05   -0.31432E-06  7568   0.322E-02
   1 F= -.18024684E+03 E0= -.18023976E+03  d E =-.141547E-01

GaCo, as DFT relaxed it:
Pm-3m; a 2.841, b 2.841, c 2.841, α 90.0, β 90.0, γ 90.0
Ga 1b 0.500 0.500 0.500
Co 1a 0.000 0.000 0.000
Ga has 14 neighbours at 2.46–2.84 Å; Co has 14 neighbours at 2.46–2.84 Å.

The relaxation of GaCo on the coarser k-mesh, printed by the script:
step  energy/eV  volume/Å³  force/(eV/Å)  pressure/GPa  cycles
   1  -25.28085     23.067             0        -1.102      28
   2  -25.28228     22.941             0         -0.33      16

VASP's OSZICAR for GaCo, on the final 12×12×12 k-mesh:
       N       E                     dE             d eps       ncg     rms          rms(c)
DAV:   1     0.181277885344E+03    0.18128E+03   -0.17012E+04 14944   0.280E+03
DAV:   2    -0.284252942242E+02   -0.20970E+03   -0.19570E+03 16960   0.581E+02
DAV:   3    -0.359162435060E+02   -0.74909E+01   -0.74635E+01 14800   0.979E+01
DAV:   4    -0.360066224532E+02   -0.90379E-01   -0.90369E-01 13072   0.728E+00
DAV:   5    -0.360099784276E+02   -0.33560E-02   -0.33559E-02 15760   0.142E+00
DAV:   6    -0.360100511049E+02   -0.72677E-04   -0.72677E-04 13888   0.176E-01    0.202E+01
DAV:   7    -0.254259539499E+02    0.10584E+02   -0.17901E+01 12736   0.184E+02    0.949E+00
DAV:   8    -0.251749006003E+02    0.25105E+00   -0.28931E+00 16256   0.542E+01    0.371E+00
DAV:   9    -0.252555172030E+02   -0.80617E-01   -0.17573E-01 15360   0.124E+01    0.231E+00
DAV:  10    -0.252709023897E+02   -0.15385E-01   -0.48113E-02 16128   0.545E+00    0.215E+00
DAV:  11    -0.252810449697E+02   -0.10143E-01   -0.49041E-03 16272   0.171E+00    0.187E+00
DAV:  12    -0.252854173721E+02   -0.43724E-02   -0.39579E-02 16080   0.360E+00    0.729E-01
DAV:  13    -0.252875532178E+02   -0.21358E-02   -0.37320E-03 15168   0.142E+00    0.276E-01
DAV:  14    -0.252878436812E+02   -0.29046E-03   -0.28451E-04 16400   0.462E-01    0.206E-01
DAV:  15    -0.252879200786E+02   -0.76397E-04   -0.42853E-05 15440   0.119E-01    0.648E-02
DAV:  16    -0.252879405145E+02   -0.20436E-04   -0.25686E-05 16480   0.125E-01    0.321E-02
DAV:  17    -0.252879376868E+02    0.28277E-05   -0.14736E-05 17376   0.754E-02    0.147E-02
DAV:  18    -0.252879396753E+02   -0.19885E-05   -0.15285E-06 10848   0.300E-02    0.120E-02
DAV:  19    -0.252879408990E+02   -0.12237E-05   -0.12044E-06 11264   0.263E-02    0.105E-02
DAV:  20    -0.252879427983E+02   -0.18993E-05   -0.16036E-07  6704   0.850E-03    0.289E-03
DAV:  21    -0.252879431897E+02   -0.39142E-06   -0.62570E-08  6160   0.423E-03
   1 F= -.25287943E+02 E0= -.25285231E+02  d E =-.542430E-02  mag=     0.3904

Zn3Ga8, as DFT relaxed it:
R-3m; a 8.241, b 8.241, c 10.028, α 90.0, β 90.0, γ 120.0
Zn 9e 0.167 0.833 0.333
Ga 18h 0.359 0.179 0.410
Ga 6c 0.000 0.000 0.230
Zn has 8 neighbours at 2.59–2.60 Å; Ga has 6 neighbours at 2.59–2.68 Å.

The relaxation of Zn3Ga8 on the coarser k-mesh, printed by the script:
step   energy/eV  volume/Å³  force/(eV/Å)  pressure/GPa  cycles
   1  -112.42126    199.293        0.0855        -0.818      33
   2  -112.42645    195.333        0.0828         0.529      14
   3  -112.43076    196.631        0.0279          0.04      42
   4  -112.43123    196.628         0.011         0.043      15

VASP's OSZICAR for Zn3Ga8, on the final 6×6×6 k-mesh:
       N       E                     dE             d eps       ncg     rms          rms(c)
DAV:   1    -0.112699743722E+03   -0.11270E+03   -0.42344E+00  8464   0.193E+01    0.512E+00
DAV:   2    -0.112631614032E+03    0.68130E-01   -0.10315E+00  7864   0.178E+01    0.415E+00
DAV:   3    -0.112659374032E+03   -0.27760E-01   -0.28495E-01 11128   0.521E+00    0.532E+00
DAV:   4    -0.112623318656E+03    0.36055E-01   -0.65977E-02  8448   0.252E+00    0.121E+01
DAV:   5    -0.112675379906E+03   -0.52061E-01   -0.18154E-01  8560   0.321E+00    0.517E+00
DAV:   6    -0.112680405791E+03   -0.50259E-02   -0.42117E-02 11008   0.115E+00    0.545E+00
DAV:   7    -0.112681348753E+03   -0.94296E-03   -0.10141E-02 11032   0.560E-01    0.648E+00
DAV:   8    -0.112681899201E+03   -0.55045E-03   -0.33434E-03  8776   0.559E-01    0.689E+00
DAV:   9    -0.112679447527E+03    0.24517E-02   -0.78223E-04  9888   0.211E-01    0.808E+00
DAV:  10    -0.112680590792E+03   -0.11433E-02   -0.30664E-04  9368   0.912E-02    0.774E+00
DAV:  11    -0.112682047323E+03   -0.14565E-02   -0.10632E-03  8800   0.701E-02    0.755E+00
DAV:  12    -0.112675982304E+03    0.60650E-02   -0.92018E-03  8792   0.236E-01    0.859E+00
DAV:  13    -0.112682486346E+03   -0.65040E-02   -0.91726E-03  9080   0.291E-01    0.695E+00
DAV:  14    -0.112683240807E+03   -0.75446E-03   -0.78694E-03  9288   0.313E-01    0.451E+00
DAV:  15    -0.112679347615E+03    0.38932E-02   -0.67525E-03  9224   0.299E-01    0.301E+00
DAV:  16    -0.112679970281E+03   -0.62267E-03   -0.25328E-03 10360   0.266E-01    0.378E+00
DAV:  17    -0.112679693627E+03    0.27665E-03   -0.42146E-03  9744   0.225E-01    0.731E-01
DAV:  18    -0.112679999401E+03   -0.30577E-03   -0.12082E-03  8480   0.243E-01    0.113E+00
DAV:  19    -0.112679134799E+03    0.86460E-03   -0.16643E-04  7520   0.114E-01    0.842E-02
DAV:  20    -0.112679404891E+03   -0.27009E-03   -0.68575E-05  6736   0.461E-02    0.452E-01
DAV:  21    -0.112679450289E+03   -0.45398E-04   -0.22117E-05  6456   0.280E-02    0.546E-01
DAV:  22    -0.112679354640E+03    0.95649E-04   -0.24001E-06  4824   0.255E-02    0.428E-01
DAV:  23    -0.112679268116E+03    0.86523E-04   -0.20667E-06  4480   0.247E-02    0.313E-01
DAV:  24    -0.112679158308E+03    0.10981E-03   -0.31881E-05  6088   0.254E-02    0.877E-02
DAV:  25    -0.112679017924E+03    0.14038E-03   -0.49389E-05  6712   0.232E-02    0.259E-01
DAV:  26    -0.112679075062E+03   -0.57137E-04   -0.70730E-06  5744   0.199E-02    0.135E-01
DAV:  27    -0.112679085551E+03   -0.10490E-04   -0.80739E-07  3960   0.942E-03    0.112E-01
DAV:  28    -0.112679101816E+03   -0.16264E-04   -0.66127E-07  3984   0.105E-02    0.762E-02
DAV:  29    -0.112679116090E+03   -0.14275E-04   -0.99141E-07  4048   0.850E-03    0.443E-02
DAV:  30    -0.112679120847E+03   -0.47571E-05   -0.83388E-07  4000   0.137E-02    0.297E-02
DAV:  31    -0.112679121939E+03   -0.10914E-05   -0.19536E-06  4096   0.749E-03
   1 F= -.11267912E+03 E0= -.11266866E+03  d E =-.209157E-01

ZnGa5Co2, as DFT relaxed it:
P42/m; a 6.208, b 6.208, c 6.247, α 90.0, β 90.0, γ 90.0
Zn 2a 0.000 0.000 0.000
Ga 2b 0.500 0.500 0.000
Ga 8k 0.337 0.852 0.240
Co 4j 0.647 0.842 0.000
Zn has 10 neighbours at 2.40–2.80 Å; Ga has 2 or 5 neighbours at 2.31–2.73 Å; Co has 9 neighbours at 2.31–2.68 Å.

The relaxation of ZnGa5Co2 on the coarser k-mesh, printed by the script:
step   energy/eV  volume/Å³  force/(eV/Å)  pressure/GPa  cycles
   1  -185.59107    242.266        0.0324        -0.654      33
   2  -185.59504    240.744        0.0107        -0.003      25

VASP's OSZICAR for ZnGa5Co2, on the final 6×6×6 k-mesh:
       N       E                     dE             d eps       ncg     rms          rms(c)
DAV:   1     0.513039452749E+04    0.51304E+04   -0.10328E+05 27315   0.469E+03
DAV:   2     0.130672674271E+04   -0.38237E+04   -0.35926E+04 31269   0.153E+03
DAV:   3    -0.476241653061E+01   -0.13115E+04   -0.12548E+04 36351   0.826E+02
DAV:   4    -0.219260305283E+03   -0.21450E+03   -0.19873E+03 45588   0.450E+02
DAV:   5    -0.243857516206E+03   -0.24597E+02   -0.23389E+02 46014   0.182E+02
DAV:   6    -0.248776846344E+03   -0.49193E+01   -0.47667E+01 46464   0.704E+01    0.515E+01
DAV:   7    -0.199876008419E+03    0.48901E+02   -0.20907E+02 40191   0.307E+02    0.406E+01
DAV:   8    -0.184587515204E+03    0.15288E+02   -0.40380E+01 41667   0.210E+02    0.109E+01
DAV:   9    -0.185969178357E+03   -0.13817E+01   -0.17900E+01 46464   0.642E+01    0.105E+01
DAV:  10    -0.185474840511E+03    0.49434E+00   -0.44026E+00 44916   0.457E+01    0.346E+00
DAV:  11    -0.185544801444E+03   -0.69961E-01   -0.13003E+00 46464   0.103E+01    0.354E+00
DAV:  12    -0.185533163861E+03    0.11638E-01   -0.56862E-01 46437   0.129E+01    0.267E+00
DAV:  13    -0.185566961995E+03   -0.33798E-01   -0.24824E-01 46464   0.589E+00    0.415E+00
DAV:  14    -0.185577680336E+03   -0.10718E-01   -0.18274E-01 42828   0.493E+00    0.339E+00
DAV:  15    -0.185586525752E+03   -0.88454E-02   -0.11985E-01 45780   0.326E+00    0.361E+00
DAV:  16    -0.185594179126E+03   -0.76534E-02   -0.74223E-02 46464   0.262E+00    0.404E+00
DAV:  17    -0.185598959202E+03   -0.47801E-02   -0.45781E-02 46464   0.193E+00    0.481E+00
DAV:  18    -0.185602536898E+03   -0.35777E-02   -0.40087E-02 46149   0.189E+00    0.472E+00
DAV:  19    -0.185605979685E+03   -0.34428E-02   -0.28700E-02 43800   0.170E+00    0.462E+00
DAV:  20    -0.185608566290E+03   -0.25866E-02   -0.22684E-02 46275   0.127E+00    0.488E+00
DAV:  21    -0.185610287423E+03   -0.17211E-02   -0.16128E-02 44088   0.107E+00    0.510E+00
DAV:  22    -0.185610915081E+03   -0.62766E-03   -0.98147E-03 45672   0.850E-01    0.582E+00
DAV:  23    -0.185612922129E+03   -0.20070E-02   -0.10822E-02 43917   0.713E-01    0.525E+00
DAV:  24    -0.185614086409E+03   -0.11643E-02   -0.88854E-03 42963   0.763E-01    0.488E+00
DAV:  25    -0.185614903442E+03   -0.81703E-03   -0.68745E-03 40038   0.604E-01    0.501E+00
DAV:  26    -0.185615373816E+03   -0.47037E-03   -0.48024E-03 41901   0.565E-01    0.530E+00
DAV:  27    -0.185615811116E+03   -0.43730E-03   -0.35181E-03 35610   0.419E-01    0.552E+00
DAV:  28    -0.185616065377E+03   -0.25426E-03   -0.24663E-03 35943   0.392E-01    0.571E+00
DAV:  29    -0.185616282539E+03   -0.21716E-03   -0.18836E-03 30138   0.293E-01    0.586E+00
DAV:  30    -0.185616674288E+03   -0.39175E-03   -0.15259E-03 31101   0.344E-01    0.585E+00
DAV:  31    -0.185617342695E+03   -0.66841E-03   -0.20611E-03 38859   0.288E-01    0.542E+00
DAV:  32    -0.185617491125E+03   -0.14843E-03   -0.13743E-03 33540   0.326E-01    0.544E+00
DAV:  33    -0.185617580945E+03   -0.89820E-04   -0.10223E-03 29832   0.213E-01    0.545E+00
DAV:  34    -0.185617652873E+03   -0.71928E-04   -0.72268E-04 29832   0.231E-01    0.552E+00
DAV:  35    -0.185617707116E+03   -0.54243E-04   -0.50827E-04 29832   0.150E-01    0.564E+00
DAV:  36    -0.185617274588E+03    0.43253E-03   -0.10489E-03 35853   0.355E-01    0.451E+00
DAV:  37    -0.185617020938E+03    0.25365E-03   -0.80281E-04 38850   0.336E-01    0.408E+00
DAV:  38    -0.185615609332E+03    0.14116E-02   -0.65068E-04 35619   0.383E-01    0.292E+00
DAV:  39    -0.185614747427E+03    0.86191E-03   -0.47889E-04 39012   0.273E-01    0.222E+00
DAV:  40    -0.185613940976E+03    0.80645E-03   -0.28550E-04 42900   0.164E-01    0.163E+00
DAV:  41    -0.185613177024E+03    0.76395E-03   -0.12214E-04 42054   0.130E-01    0.102E+00
DAV:  42    -0.185612940517E+03    0.23651E-03   -0.66562E-05 36654   0.894E-02    0.817E-01
DAV:  43    -0.185612694287E+03    0.24623E-03   -0.53682E-05 34179   0.100E-01    0.555E-01
DAV:  44    -0.185612576320E+03    0.11797E-03   -0.32788E-05 25413   0.854E-02    0.396E-01
DAV:  45    -0.185612271667E+03    0.30465E-03   -0.13021E-04 34269   0.107E-01    0.487E-02
DAV:  46    -0.185612277564E+03   -0.58974E-05   -0.41126E-05 28383   0.793E-02    0.551E-02
DAV:  47    -0.185612281090E+03   -0.35260E-05   -0.19916E-05 24126   0.551E-02
   1 F= -.18561228E+03 E0= -.18560369E+03  d E =-.171835E-01  mag=     1.8068

Zn, as DFT relaxed it:
P63/mmc; a 2.604, b 2.604, c 4.843, α 90.0, β 90.0, γ 120.0
Zn 2c 0.333 0.667 0.250
Zn has 12 neighbours at 2.60–2.85 Å.

The relaxation of Zn on the coarser k-mesh, printed by the script:
step  energy/eV  volume/Å³  force/(eV/Å)  pressure/GPa  cycles
   1  -17.00328     28.966             0        -1.543       7
   2  -17.00461     28.389             0        -0.042      10
   3  -17.00319     28.182             0         1.445      11
   4  -17.00615     28.435             0         0.099      10

VASP's OSZICAR for Zn, on the final 15×15×7 k-mesh:
       N       E                     dE             d eps       ncg     rms          rms(c)
DAV:   1    -0.170646590798E+02   -0.17065E+02   -0.71358E-01 10224   0.214E+01    0.147E+00
DAV:   2    -0.169965380678E+02    0.68121E-01   -0.40969E-01  9984   0.193E+01    0.206E-01
DAV:   3    -0.169961151531E+02    0.42291E-03   -0.14013E-02  9248   0.351E+00    0.881E-02
DAV:   4    -0.169959216898E+02    0.19346E-03   -0.81515E-04 11712   0.557E-01    0.245E-02
DAV:   5    -0.169959323335E+02   -0.10644E-04   -0.93482E-05  8352   0.289E-01    0.388E-03
DAV:   6    -0.169959486733E+02   -0.16340E-04   -0.24525E-06 10624   0.239E-02    0.349E-04
DAV:   7    -0.169959488236E+02   -0.15032E-06   -0.70938E-08  5088   0.764E-03
   1 F= -.16995949E+02 E0= -.16995487E+02  d E =-.923947E-03
